# The RPA on the volume for F1-2: Na2Li2TiSiF12

Its other runs
| Program | Run | Functional | Cutoff or basis | k-mesh | Å³/atom | Energy (eV) | With exact exchange (eV) | RPA correlation (eV) |
| --- | --- | --- | --- | --- | --- | --- | --- | --- |
| VASP | RPA | pbe orbitals | 540 eV | 6×12×6 | 11.313 | −108.42234 |  |  |
| VASP | RPA | pbe orbitals | 540 eV | 2×2×1 | 11.313 | −108.39918 |  |  |
| VASP | RPA | pbe orbitals | 540 eV | 1×2×3 | 11.313 | −108.41781 |  |  |
| VASP | RPA | pbe orbitals | 540 eV | 3×3×2 | 11.313 | −108.42630 |  |  |
| VASP | RPA | pbe orbitals | 540 eV | 6×12×6 | 10.236 | −107.50210 |  |  |
| VASP | RPA | pbe orbitals | 540 eV | 6×12×6 | 12.503 | −108.67229 |  |  |
| VASP | RPA | pbe orbitals | 540 eV | 2×2×1 | 10.236 | −107.47344 | −213.82808 | −189.82888 |
| VASP | RPA | pbe orbitals | 600 eV | 1×2×2 | 10.236 | −107.52466 | −212.24368 |  |
| VASP | RPA | pbe orbitals | 600 eV | 1×2×2 | 10.236 | −107.49475 | −212.10066 |  |
| VASP | RPA | pbe orbitals | 400 eV | 2×2×1 | 10.236 | −103.69353 | −211.43950 | −144.25553 |
| VASP | RPA | pbe orbitals | 400 eV | 1×2×3 | 10.236 | −103.97303 | −211.11382 | −144.23437 |
| VASP | RPA | pbe orbitals | 400 eV | 3×3×2 | 10.236 | −103.66566 | −210.06692 | −144.53326 |
| VASP | RPA | pbe orbitals | 540 eV | 1×2×3 | 10.236 | −107.49660 |  |  |
| VASP | RPA | pbe orbitals | 540 eV | 3×3×2 | 10.236 | −107.50308 |  |  |
| VASP | RPA | pbe orbitals | 540 eV | 2×2×1 | 12.503 | −108.65649 | −214.25676 | −189.70115 |
| VASP | RPA | pbe orbitals | 600 eV | 1×2×2 | 12.503 | −108.69548 | −212.92595 |  |
| VASP | RPA | pbe orbitals | 600 eV | 1×2×2 | 12.503 | −108.66852 | −212.77942 |  |
| VASP | RPA | pbe orbitals | 400 eV | 2×2×1 | 12.503 | −104.64162 | −211.72070 | −144.64950 |
| VASP | RPA | pbe orbitals | 400 eV | 1×2×3 | 12.503 | −105.01498 | −211.51160 | −144.71732 |
| VASP | RPA | pbe orbitals | 400 eV | 3×3×2 | 12.503 | −104.75585 | −210.70237 | −144.78616 |
| VASP | RPA | pbe orbitals | 540 eV | 1×2×3 | 12.503 | −108.67408 |  |  |
| VASP | RPA | pbe orbitals | 540 eV | 3×3×2 | 12.503 | −108.66904 |  |  |
